# Molecular dynamics: survival, melting and thermal motion: Fe5Pd4O2F14, polymorph S4

The nominal charges in Fe5Pd4O2F14 are Fe +2, Pd +2, O -2 and F -1.

Heating polymorph S4 at 20 K/ps and zero pressure in the learned potential (450 atoms, classical nuclei, and no surface, so a crystal superheats); ± is the standard error over runs, or half the step between readings if larger
run   mean order stays under 0.25 (K)  all atoms flow (K)  run ended (K)
1     1760                             1760                1920, flowing
2     1720                             1720                1920, flowing
3     1760                             1760                1920, flowing
mean  1747 ± 20                        1747 ± 20

The melt less the crystal, both at 1240 K; ± is from five blocks of 8 ps in all, doubled for their correlation, and leaves out slower swings of the melt, which may not have settled in so short a run
enthalpy, the heat of melting (meV/atom)  119 ± 8
change of volume (Å³/atom)                0.13 ± 0.14

A slab of the crystal beside its melt, which began as a third of the box, 40 ps at each temperature after 4 ps of settling; the rise is between the run's first and last 6 ps, so it misses what melted sooner and can be small where the slab has gone; ± is from the enthalpy's scatter, allowing for its correlation; only growth shows that a run is below the melting point, since a slab can stand this long above it
T (K)  enthalpy's rise (% of the heat of melting)  slab's atoms still in place, steadiest element (%)  melt on the lattice (%)
990    -15 ± 3                                     100                                                 6 to 10
1110   -9 ± 2                                      97                                                  6 to 8
1230   -7 ± 4                                      94                                                  4 to 8
1360   21 ± 3                                      61                                                  2 to 5
1480   59 ± 5                                      3                                                   5 to 4
1600   34 ± 5                                      1                                                   3 to 5

Fixed temperatures, 50 ps each; ± is from five blocks; the enthalpy is from the crystal at rest; order is 1 at rest, and falls to 0 in a liquid but also where whole layers slide or groups turn; moves are over the last 40 ps, after settling; relaxed is the last frame at 0 K against the start
T set (K)  found (K)  enthalpy (meV/atom)  V (Å³/atom)     mean order  elements' order  atoms beyond 2 Å, 6 Å (%)  relaxed (meV/atom)
300        305        78.2 ± 0.8           14.512 ± 0.013  0.91        0.85 to 0.99     0, 0                       -1.9
550        549        144.0 ± 1.5          14.827 ± 0.013  0.93        0.89 to 1.00     0, 0                       -1.9
775        782        206.9 ± 1.2          14.854 ± 0.019  0.90        0.85 to 0.99     0, 0                       -0.9
1000       997        266.6 ± 2.9          14.910 ± 0.014  0.88        0.81 to 0.97     0, 0                       -0.8
1250       1246       339.3 ± 2.7          14.969 ± 0.026  0.83        0.75 to 0.95     0, 0                       -0.8

Straight lines through the runs set at 300, 550, 775, 1000 and 1250 K, against the temperatures found
volume expansion (10⁻⁶/K)  29 ± 9
heat capacity (k/atom)     3.21 ± 0.03

Motion with no defects put in: the thermal factor B at 300 K, which is 8π² times an atom's variance along one direction, among those that kept to one site; and the moves from start to end of 40 ps at 1250 K; D is an upper limit where under two atoms went 6 Å
element  B (Å²)       atoms in B  atoms beyond 2 Å  beyond 6 Å  D (cm²/s)
O        0.68 ± 0.03  36          0 of 36           0           not resolved
F        1.34 ± 0.05  252         0 of 252          0           not resolved
Fe       0.47 ± 0.02  90          0 of 90           0           not resolved
Pd       0.60 ± 0.02  72          0 of 72           0           not resolved

Configurations for which the potential warned that its answers are less reliable, which the errors here leave out
in                              share (%)
the heating                     65
the runs beside the melt        49
the runs at fixed temperatures  79

Wall time and hardware
Molecular dynamics (heating, beside the melt, fixed temperatures, with vacancies) in the learned potential, 450 to 1350 atoms, 743873 configurations: 3088 s on one NVIDIA H100 shared with up to 1 other run
